# A search for the full decomposition for S81: NaB4SbF16

Its self-consistent runs, the preliminary ones and those for corrections included. Energies and band edges depend on the cutoff and k-points, and different programs and functionals share no zero
| Program | Functional | Cutoff (eV) | Cell | Å³/atom | k-points | Energy (eV) | Pressure (GPa) | Largest force (eV/Å) |
| --- | --- | --- | --- | --- | --- | --- | --- | --- |
| VASP | r2scan+rvv10 (spin) | 500 | B8F24 | 14.537 | 7 | −221.83633 |  | 0.0728 |
| VASP | r2scan+rvv10 | 600 | B8F24 | 12.457 | 6 | −222.03470 | −0.070 | 0.0394 |
| VASP | r2scan+rvv10 | 600 | B8F24 | 12.511 | 6 | −222.03793 | −0.019 | 0.0067 |
| VASP | r2scan+rvv10 | 600 | B8F24 | 12.511 | 24 | −222.03755 | −0.079 | 0.0065 |
| VASP | r2scan+rvv10 (spin) | 500 | Sb2F6 | 16.070 | 14 | −87.51770 |  | 0.1624 |
| VASP | r2scan+rvv10 | 600 | Sb2F6 | 15.511 | 12 | −87.50099 | 0.106 | 0.0139 |
| VASP | r2scan+rvv10 | 600 | Sb2F6 | 15.511 | 40 | −87.50166 | 0.017 | 0.0180 |
| VASP | r2scan+rvv10 (spin) | 500 | Na2B2F8 | 11.601 | 12 | −81.97825 |  | 0.0937 |
| VASP | r2scan+rvv10 | 600 | Na2B2F8 | 11.127 | 12 | −81.98773 | 0.112 | 0.0082 |
| VASP | r2scan+rvv10 | 600 | Na2B2F8 | 11.127 | 36 | −81.98733 | 0.221 | 0.0091 |
| VASP | r2scan+rvv10 (spin) | 500 | Na2B30 | 7.890 | 8 | −228.69371 |  | 0.1713 |
| VASP | r2scan+rvv10 | 600 | Na2B30 | 7.857 | 12 | −228.72193 | 0.092 | 0.0261 |
| VASP | r2scan+rvv10 | 600 | Na2B30 | 7.857 | 18 | −228.72299 | 0.093 | 0.0268 |
| VASP | r2scan+rvv10 (spin) | 500 | Na8Sb8 | 29.617 | 6 | −235.86718 |  | 0.1086 |
| VASP | r2scan+rvv10 | 600 | Na8Sb8 | 29.139 | 6 | −235.90694 | −0.029 | 0.0136 |
| VASP | r2scan+rvv10 | 600 | Na8Sb8 | 29.139 | 18 | −235.98147 | −0.034 | 0.0630 |
